# Thermoelectric transport: Sr2CdSi6Pb3O18, polymorph S37

The nominal charges in Sr2CdSi6Pb3O18 are Sr +2, Cd +2, Si +4, Pb +2 and O -2.

Seebeck coefficient from the bands alone at 300 K, by net doping, for S37 with a gap of 6.25 eV, in μV/K (VASP, r²SCAN without spin–orbit coupling; BoltzTraP2; ± is the largest change with a tenth of the k-points left out)
| State | Carriers | 10¹⁸ per cm³ | 10¹⁹ | 10²⁰ | 10¹⁹, with the rate following the density of states |
| --- | --- | --- | --- | --- | --- |
| S37 | holes (too heavy for band transport) | +671 | +473 ± 1 | +274 | +446 |
| S37 | electrons | −599 | −402 ± 2 | −218 | −319 |

No power factor or zT
Neither is given for holes and electrons, since their scattering wasn't calculated.
